# Phonons of Na2SO4 in DFT: Na2Li3In2Cu3Ag2Sn4S2O12

Calculated with VASP (r²SCAN+rVV10) and phonopy.

## The displacements

| Run | Atom | Displacement (Å) | Energy above the undisplaced cell (meV) | Restoring force over displacement (eV/Å²) | Electronic steps |
| --- | --- | --- | --- | --- | --- |
| 1 | Na 1 | 0.0164 −0.0000 −0.0115 | 2.77 | 4.511 | 11 |
| 2 | Na 1 | 0.0164 −0.0000 0.0115 | 2.66 | 3.602 | 11 |
| 3 | Na 1 | −0.0103 −0.0171 0.0000 | 2.47 | 2.428 | 11 |
| 4 | S 25 | 0.0164 −0.0000 −0.0115 | 17.14 | 76.679 | 11 |
| 5 | S 25 | −0.0103 −0.0171 0.0000 | 17.75 | 79.440 | 11 |
| 6 | O 37 | 0.0164 −0.0000 −0.0115 | 9.17 | 37.099 | 11 |
| 7 | O 37 | 0.0164 −0.0000 0.0115 | 3.64 | 9.106 | 11 |
| 8 | O 37 | −0.0103 −0.0171 0.0000 | 8.60 | 32.375 | 11 |
| 9 | O 43 | 0.0164 −0.0000 −0.0115 | 3.59 | 9.191 | 12 |
| 10 | O 43 | 0.0164 −0.0000 0.0115 | 9.17 | 37.034 | 12 |
| 11 | O 43 | −0.0103 −0.0171 0.0000 | 3.91 | 10.197 | 11 |
| 12 | Na 1 | −0.0164 0.0000 0.0115 | 2.78 | 3.977 | 12 |
| 13 | Na 1 | −0.0164 0.0000 −0.0115 | 2.65 | 3.780 | 11 |
| 14 | Na 1 | 0.0103 0.0171 0.0000 | 2.54 | 3.532 | 11 |
| 15 | S 25 | −0.0164 0.0000 0.0115 | 17.24 | 76.599 | 11 |
| 16 | O 37 | −0.0164 0.0000 0.0115 | 8.80 | 34.093 | 11 |
| 17 | O 37 | −0.0164 0.0000 −0.0115 | 3.80 | 9.430 | 11 |
| 18 | O 37 | 0.0103 0.0171 0.0000 | 8.66 | 35.322 | 11 |
| 19 | O 43 | −0.0164 0.0000 0.0115 | 3.86 | 9.356 | 11 |
| 20 | O 43 | −0.0164 0.0000 −0.0115 | 8.80 | 34.198 | 11 |
| 21 | O 43 | 0.0103 0.0171 0.0000 | 3.95 | 10.412 | 11 |
| 22 | S 25 | 0.0103 0.0171 0.0000 | 17.76 | 79.460 | 11 |

## The run that the report quotes

```
DAV:   5    -0.618457135473E+03    0.32920E-02   -0.25629E-03   960   0.172E-01    0.866E-02
DAV:   6    -0.618456870459E+03    0.26501E-03   -0.10036E-03  1056   0.965E-02    0.536E-02
DAV:   7    -0.618456474403E+03    0.39606E-03   -0.72258E-05  1032   0.363E-02    0.183E-02
DAV:   8    -0.618456421314E+03    0.53090E-04   -0.13997E-05   776   0.133E-02    0.563E-03
DAV:   9    -0.618456403204E+03    0.18110E-04   -0.21931E-06   528   0.553E-03    0.215E-03
DAV:  10    -0.618456390709E+03    0.12495E-04   -0.13468E-06   520   0.523E-03    0.552E-04
DAV:  11    -0.618456393069E+03   -0.23607E-05   -0.58022E-07   520   0.308E-03
   1 F= -.61845639E+03 E0= -.61845639E+03  d E =-.648511E-19
```

```
  FREE ENERGIE OF THE ION-ELECTRON SYSTEM (eV)
  ---------------------------------------------------
  free  energy   TOTEN  =      -618.45639307 eV

  energy  without entropy=     -618.45639307  energy(sigma->0) =     -618.45639307
 POSITION                                       TOTAL-FORCE (eV/Angst)
 -----------------------------------------------------------------------------------
      3.49813     -3.27759     -2.21135         0.013146      0.025831     -0.002345
      0.59634     -8.08339     -2.21135         0.001690      0.006018      0.001886
      3.49813     -8.08339      3.88333         0.002968      0.007524      0.005744
      6.39992     -3.27759      3.88333         0.007514      0.013861     -0.004714
      9.30170     -3.27759     -2.21135        -0.005245      0.005269      0.007908
      6.39992     -8.08339     -2.21135         0.018102      0.008663     -0.010713
     12.20349     -1.52820      2.21135         0.013324     -0.006654      0.001880
      9.30170     -6.33400      2.21135         0.006478     -0.007267     -0.002361
      3.49812     -6.33400      2.21135         0.005639     -0.006725      0.011689
      6.39991     -1.52820      2.21135         0.006616     -0.009487     -0.008068
      9.30170     -1.52820     -3.88333         0.007293     -0.011083      0.002929
      6.39991     -6.33400     -3.88333         0.014774     -0.004641     -0.004705
      5.20724     -3.27759     -3.88333        -0.000118      0.008068      0.004127
      2.30545     -8.08339     -3.88333        -0.007538      0.001482     -0.003407
      5.20724     -8.08339      2.21135        -0.008245      0.003068      0.007094
      8.10903     -3.27759      2.21135        -0.009214      0.005832     -0.012714
      2.30545     -3.27759      2.21135        -0.008351      0.005270      0.001985
     -0.59634     -8.08339      2.21135        -0.001379      0.005727     -0.002364
      5.20724     -1.52820     -2.21135         0.006585     -0.015211      0.012177
      2.30545     -6.33400     -2.21135        -0.016872     -0.018727     -0.006529
      5.20724     -6.33400      3.88333        -0.004224     -0.010083      0.006079
      8.10903     -1.52820      3.88333        -0.008698     -0.016335     -0.004391
     11.01082     -1.52820     -2.21135        -0.009801     -0.017898     -0.000388
      8.10903     -6.33400     -2.21135         0.001714      0.001764      0.003727
      6.65813     -3.93110     -0.83599         0.384648      0.444288     -0.293063
      3.75635     -8.73690     -0.83599        -0.017406     -0.029147      0.005753
     -2.04723     -8.73690     -0.83599        -0.005148     -0.015375      0.003457
      0.85456     -3.93110     -0.83599        -0.008022     -0.008821      0.002416
     12.46171     -3.93110     -0.83599        -0.006252     -0.009310      0.001256
      9.55992     -8.73690     -0.83599        -0.004647     -0.014053      0.001421
     12.46172     -5.68050      0.83599        -0.010209      0.010208     -0.000944
     15.36350     -0.87470      0.83599        -0.005148      0.002245      0.004107
      9.55993     -0.87470      0.83599        -0.010023     -0.001974      0.003890
      6.65814     -5.68050      0.83599         0.016962      0.233739     -0.065029
      0.85456     -5.68050      0.83599        -0.011585      0.010029      0.003120
      3.75635     -0.87470      0.83599        -0.002804      0.000478      0.003862
      4.94902     -5.68050     -0.83599         0.352008      0.426108      0.248555
      7.85081     -0.87470     -0.83599        -0.005915     -0.005557     -0.001503
      2.04723     -0.87470     -0.83599         0.006859      0.009797      0.002926
     -0.85456     -5.68050     -0.83599         0.005272      0.014539      0.003123
     10.75260     -5.68050     -0.83599         0.003471      0.015027      0.001775
     13.65439     -0.87470     -0.83599         0.006277      0.008432      0.000721
     10.75260     -3.93110      0.83599         0.002947     -0.002040      0.002529
      7.85081     -8.73690      0.83599         0.011674     -0.011587      0.001816
      2.04723     -8.73690      0.83599         0.004702     -0.014099      0.002106
      4.94902     -3.93110      0.83599         0.030989      0.218751      0.070007
     -0.85456     -3.93110      0.83599         0.004475     -0.002009      0.006609
     -3.75635     -8.73690      0.83599         0.009506     -0.009936      0.001610
      5.80358     -7.83978      0.00000        -0.007303      0.039311     -0.008762
      8.70537     -3.03398      0.00000         0.027475      0.012845      0.002995
      2.90179     -3.03398     -0.00000        -0.002716     -0.004634     -0.007320
      0.00000     -7.83978     -0.00000         0.002569      0.004355     -0.003274
     11.60716     -7.83978     -0.00000         0.001302      0.002352     -0.002886
     14.50894     -3.03398     -0.00000         0.001423      0.001995     -0.003244
      5.80358     -1.77182     -0.00000        -0.010626      0.035932      0.002365
      2.90179     -6.57762     -0.00000         0.023920      0.008468     -0.009384
     -2.90179     -6.57762     -0.00000        -0.001499     -0.002094     -0.002911
     -0.00000     -1.77182     -0.00000        -0.001618     -0.001770     -0.003275
     11.60716     -1.77182      0.00000        -0.000407      0.000124     -0.002922
      8.70537     -6.57762      0.00000        -0.005748     -0.008775      0.001099
      4.35268     -5.43688     -3.04734         0.000368     -0.004476      0.016238
      7.25447     -0.63108     -3.04734         0.000252      0.009855     -0.006596
     10.15626     -0.63108      3.04734         0.000002      0.006961     -0.004010
      7.25447     -5.43688      3.04734        -0.001162     -0.002531     -0.006083
      1.45089     -5.43688      3.04734         0.001958     -0.000423     -0.006131
      4.35268     -0.63108      3.04734        -0.001907      0.007909     -0.001865
      4.35268     -8.98052     -3.04734         0.001642      0.002609     -0.000864
      7.25447     -4.17472     -3.04734         0.001775     -0.011791     -0.023902
     10.15626     -4.17472      3.04734         0.003484     -0.008227     -0.001491
      7.25447     -8.98052      3.04734        -0.000396      0.000137     -0.005769
      1.45089     -8.98052      3.04734         0.001445     -0.000593     -0.003359
      4.35268     -4.17472      3.04734         0.000338     -0.010120     -0.001314
      5.81392     -4.78868      0.00000        -0.798420     -1.374338      0.047494
      8.70537     -0.00000      0.00000         0.018711      0.029578     -0.002648
      2.90179     -0.00000      0.00000        -0.005531      0.009525     -0.005519
     -0.00000     -4.80580      0.00000         0.006143     -0.009261     -0.004441
     11.60716     -4.80580     -0.00000         0.006103     -0.009317     -0.000833
     14.50895     -0.00000     -0.00000        -0.005543      0.009518      0.000244
      4.35268     -2.40290     -3.04734        -0.028210     -0.009520     -0.004183
      1.45089     -7.20870     -3.04734         0.010138      0.013814      0.013138
      4.35268     -7.20870      3.04734         0.000628      0.007028     -0.013963
      7.25447     -2.40290      3.04734         0.000518      0.006981      0.025476
     10.15626     -2.40290     -3.04734         0.010223      0.013717     -0.002262
      7.25447     -7.20870     -3.04734        -0.028121     -0.009142      0.015119
 -----------------------------------------------------------------------------------
    total drift:                               -0.000599      0.000268     -0.123514
```

## Frequencies at the wave vectors that the supercell holds, in THz

(0.500, 0.167, −0.333): 2.17 2.53 3.07 3.33 3.41 3.84 4.31 4.63 4.72 4.98 5.09 5.20 5.34 5.52 5.97 6.02 6.33 6.39 6.56 7.11 7.49 7.56 7.86 8.11 13.44 13.47 14.23 14.52 18.15 18.40 18.45 18.49 19.34 19.43 29.53 29.58 32.96 33.09 33.27 34.12 34.31 35.64

(0.500, 0.500, 0.000): 2.35 2.35 2.93 2.93 3.28 3.28 3.79 3.79 4.51 4.51 5.24 5.24 5.52 5.52 5.76 5.76 6.50 6.50 7.20 7.20 7.94 7.94 8.28 8.28 13.47 13.47 14.36 14.36 18.15 18.15 18.57 18.57 19.43 19.43 29.53 29.53 33.09 33.09 33.77 33.77 35.13 35.13

(0.000, −0.333, −0.333): 2.37 2.69 2.92 3.01 3.22 3.83 4.24 4.36 4.73 4.78 5.13 5.16 5.26 5.58 5.73 6.13 6.40 6.46 6.79 6.96 7.38 7.52 7.93 8.13 13.43 13.46 14.32 14.49 18.18 18.31 18.58 18.59 19.29 19.37 29.54 29.57 32.94 33.08 33.51 33.67 34.45 35.70

Further known sources of error: the phonons' missing dipole–dipole term.
